# Excerpts of the magnetic runs: CuBPbBr7 (part 4 of 5)

These runs are our DFT code's, and start from VASP's structure. Unless another functional is named they are based on r²SCAN, with a Hubbard U where the polymorph has one.

The nominal charges in CuBPbBr7 are Cu +2, B +3, Pb +2 and Br -1.

The order that is called the lowest from here on, polymorph S50
dduudduu in 100/011/002

Orders of polymorph S50 that are left out of that ranking and of the fit
supercell    spins     above parallel (meV a primitive cell)  why
100/010/002  uudduudd  -769.770                               The parallel start in this cell ended well above those in other cells.
100/010/002  uuududud  -676.254                               The parallel start in this cell ended well above those in other cells.
100/010/002  uuddudud  -702.962                               The parallel start in this cell ended well above those in other cells.

Heisenberg fit, E = −Σ J s·s′ over pairs of unit spins within 13.5 Å, polymorph S50: 24 orders, rms energy 49.548 meV, rms miss of an order that is left out 2.871 meV
pair   distance (Å)  pairs a cell  J (meV)         error (meV)
Cu–Cu  3.50–3.52     4             8.514           3.058
Cu–Cu  3.93–3.98     4             -0.250          6.014
Cu–Cu  4.22–4.22     4             -0.031          0.590
Cu–Cu  6.16–6.20     4             0.066           0.732
Cu–Cu  6.66–6.70     4             not determined
Cu–Cu  7.02–7.03     4             -10.482         1.688
Cu–Cu  7.36–7.42     4             not determined
Cu–Cu  7.88–7.95     4             not determined
Cu–Cu  8.44–8.44     4             not determined
Cu–Cu  9.23–9.26     4             not determined
Cu–Cu  9.75–9.82     8             not determined
Cu–Cu  10.53–10.63   8             not determined
Cu–Cu  11.03–11.11   4             not determined
Cu–Cu  11.34–11.39   4             not determined
Cu–Cu  11.85–11.89   4             not determined
Cu–Cu  12.36–12.54   8             0.059           0.217
Cu–Cu  12.66–12.66   4             not determined
Cu–Cu  13.11–13.15   4             not determined
Cu–Cu  13.34–13.39   4             not determined

Our DFT code, HSE06, polymorph S50, the lowest order, run in supercell 100/011/002
Crystal: 80 atoms, lattice volume = 2533.578 Å³
Magnetization: 0.0000 μB (340.0000 up, 340.0000 down)
Absolute magnetization: 8.1963 μB (∫|ρ↑−ρ↓|, with the PAW one-centre terms)
E sigma→0 (E₀):  -305532.284498 eV

Our DFT code, HSE06, polymorph S50, a rival (ddudduuu in 100/011/002), run in supercell 100/011/002
Crystal: 80 atoms, lattice volume = 2533.578 Å³
Magnetization: 0.0000 μB (340.0000 up, 340.0000 down)
Absolute magnetization: 8.2255 μB (∫|ρ↑−ρ↓|, with the PAW one-centre terms)
E sigma→0 (E₀):  -305532.250713 eV

That rival above the lowest order, polymorph S50. It is the closest among the orders that fit one supercell with the lowest, kept their moments before the hybrid and differ from it in the fitted pairs' alignments. The hybrid's difference is rounded to a hundredth of a meV
functional  meV a primitive cell
r²SCAN+U    27.191
HSE06       16.890
other orders that lie below that rival in r²SCAN+U and weren't run in HSE06: 10, the nearest within 0.000 meV of the lowest

Classical Monte Carlo on the fitted couplings, without anisotropy, polymorph S50. Those that aren't determined keep the damped fit's own values. The order parameter m is the root of the spins' share in their strongest wavevector, and the other columns are the largest cell's. χ is from the net moment's mean square with nothing subtracted, so in a cell with a net moment it grows with the cell
T (K)  m, 384 spins  m, 864 spins  m, 3072 spins  C (k_B a spin)  χ (μB/T a spin)  net moment / saturation  wavevector
6.43   0.736         0.738         0.565          1.06            0.000226         0.003                    0.5 0.125 0
8.54   0.693         0.689         0.597          0.95            0.000222         0.003                    0.5 0.125 0.5
10.6   0.635         0.681         0.658          1.09            0.000227         0.004                    0.5 0.125 0.5
14     0.622         0.700         0.572          1.04            0.000242         0.004                    0.5 0.125 0.75
18.6   0.555         0.713         0.532          1.17            0.000248         0.005                    0.5 0.125 0.5
23     0.505         0.653         0.523          1.26            0.000249         0.006                    0.5 0.125 0.75
30.5   0.396         0.583         0.479          1.26            0.000242         0.006                    0.5 0.125 0.5
40.5   0.314         0.309         0.286          2.05            0.000293         0.008                    0.5 0.125 0.25
50.1   0.267         0.226         0.145          0.91            0.000323         0.009                    0.5 0.125 0.75
66.5   0.233         0.176         0.104          0.78            0.000314         0.011                    0.5 0.125 0.5
82.2   0.215         0.157         0.092          0.55            0.000321         0.012                    0 0 0.25

Peaks in that Monte Carlo, polymorph S50
spins  peak of m's variance (K)  maximum of smoothed C (K)  its height (k_B a spin)
384    13.86                     28.4                       1.46
864    35.12                     35.1                       1.69
3072   21.23                     37.7                       1.95
peak of m's variance for 8 sets of couplings drawn from the fit's errors, each cooled through half as many temperatures, 384 spins (K): 9.08, 9.52, 21.51, 18.21, 15.1, 42.92, 24.46, 20.26
their standard deviation (K): 10.72
m at the lowest temperature (2 K), from the smallest cell to the largest: 0.693, 0.735, 0.720
the largest cell's strongest wavevector at the 30 temperatures below the peak: 0.5 0.125 0.5 at 13; 0.5 0.125 0.75 at 10; 0.5 0.125 0 at 4; 0.5 0.125 0.25 at 3
its highest m there: 0.859
changes of that wavevector where m > 0.7: 3.92–7.41 K, [0.5, 0.125, 0.75] to [0.5, 0.125, 0.5]

The lowest order after its own relaxation in r²SCAN+U+D4, polymorph S50. A supercell has its own k-mesh, so this energy doesn't compare with the primitive cell's
state         atoms  volume (Å³ an atom)  space group  E (eV)         gap (eV)  moments (μB)
lowest order  80     31.673               P1           -306124.97571  1.165     Cu -0.46,-0.46,+0.46,+0.46,-0.46,-0.46,+0.46,+0.46 Br |m| 0.00 to 0.17


Our DFT code, the lowest of the runs with spin–orbit coupling, polymorph S50. Fully relativistic potentials give this energy a zero of its own.
  R²SCAN+U gives a shell that isn't half full too little orbital moment, in an f shell by several times, so its orbital and total
  moments here are unreliable
Magnetization: |M| = 0.0023 μB,  M = (+0.0010, +0.0010, -0.0018) μB
E sigma→0 (E₀):  -305643.117302 eV
--- Hubbard shell moments (per corrected site; Tr N in electrons; μ in μ_B) ---
  shell 0 (Cu): Tr N=9.5485  μ_S=(-0.0578, +0.3521, +0.2101)  μ_L=(-0.0002, +0.0067, +0.0041)  μ=(-0.0580, +0.3587, +0.2142)
  shell 1 (Cu): Tr N=9.5482  μ_S=(-0.0578, +0.3527, +0.2104)  μ_L=(+0.0005, +0.0072, +0.0037)  μ=(-0.0573, +0.3599, +0.2140)
  shell 2 (Cu): Tr N=9.5491  μ_S=(+0.0576, -0.3511, -0.2096)  μ_L=(+0.0001, -0.0067, -0.0040)  μ=(+0.0577, -0.3578, -0.2136)
  shell 3 (Cu): Tr N=9.5488  μ_S=(+0.0578, -0.3516, -0.2099)  μ_L=(+0.0007, -0.0064, -0.0044)  μ=(+0.0585, -0.3580, -0.2143)
  shell 4 (Cu): Tr N=9.5485  μ_S=(-0.0578, +0.3521, +0.2101)  μ_L=(-0.0002, +0.0067, +0.0041)  μ=(-0.0580, +0.3587, +0.2142)
  (the other shells' lines are left out)



Our DFT code, high-frequency dielectric tensor by linear response in HSE06, polymorph S50, and the hybrid's share of exact exchange
  3.540   -0.256    0.123
 -0.256    3.757    0.025
  0.123    0.025    3.319
3 / trace = 3 / 10.617 = 0.283
Our DFT code warned that the k-mesh looks too coarse for this response.

On the structure relaxed in r2SCAN+EpsX+D4, polymorph S50 (80 atoms, P1, 31.403 Å³ an atom). The gaps are between the points of a coarse k-mesh, and so are upper limits
method and order                E (eV)         gap (eV)  net moment (μB)  moments (μB)
r2SCAN+EpsX+D4, lowest order    -306056.55284  3.488     0.0              Cu -0.64,-0.64,+0.63,+0.63,-0.64,-0.64,+0.63,+0.63 Br |m| 0.00 to 0.14
r2SCAN+EpsX+D4, parallel spins  -306056.51932  3.275     8.0              Cu +0.64,+0.64,+0.64,+0.64,+0.64,+0.64,+0.64,+0.64 Br |m| 0.00 to 0.14
HSE06+D4, lowest order          -305550.03287  2.096     0.0              Cu -0.56,-0.56,+0.56,+0.56,-0.56,-0.56,+0.56,+0.56 Br |m| 0.00 to 0.16

The lowest order's own cell after that relaxation, and its moments over 0.3 μB, polymorph S50
a =  -4.2233  -0.0171   0.0066  (Å; length 4.223)
b =  -0.9888  24.3740   0.1094  (Å; length 24.394)
c =   0.6446  10.3201 -24.3563  (Å; length 26.460)
element  fractional position   moment (μB)
Cu       0.9384 0.0992 0.0064  -0.64
Cu       0.3108 0.2241 0.0050  -0.64
Cu       0.6955 0.3494 0.0046  +0.63
Cu       0.0587 0.4738 0.0059  +0.63
Cu       0.4384 0.5992 0.0064  -0.64
Cu       0.8108 0.7241 0.0050  -0.64
Cu       0.1955 0.8494 0.0046  +0.63
Cu       0.5587 0.9738 0.0059  +0.63

Starting structure, polymorph S6, as r²SCAN+rVV10 relaxed it
atoms  volume (Å³ an atom)
20     30.218

Our DFT code, linear response in r²SCAN+U, polymorph S6, in a first state, with U in = Cu 4.0 eV, cell repeated 2×2×1
Crystal: 80 atoms, lattice volume = 2417.463 Å³
Cu (atom 2 and its equivalents): n₀ = 9.5439, χ₀ = -0.1306 eV⁻¹, χ = -0.0888 eV⁻¹, U = 3.608 eV
Cu (atom 3 and its equivalents): n₀ = 9.5439, χ₀ = -0.1306 eV⁻¹, χ = -0.0887 eV⁻¹, U = 3.608 eV

Our DFT code, linear response in r²SCAN+U, polymorph S6, in the lowest state of the search below, with U in = Cu 3.61 eV, cell repeated 2×2×1
Crystal: 80 atoms, lattice volume = 2417.463 Å³
Cu (atom 2 and its equivalents): n₀ = 9.5398, χ₀ = -0.1311 eV⁻¹, χ = -0.0893 eV⁻¹, U = 3.570 eV
Cu (atom 3 and its equivalents): n₀ = 9.5398, χ₀ = -0.1311 eV⁻¹, χ = -0.0893 eV⁻¹, U = 3.570 eV

U by element, polymorph S6. The U used comes from the state before the last search, as the mean over that element's sites, and the last column is how far it moves when recalculated in that search's lowest state
element  U used (eV)  from             change (eV)
Cu       3.61         linear response  -0.04

Occupation-matrix control in r²SCAN+U, polymorph S6, Cu with 9 electrons: 5 of 5 starts converged (the shell has 5 high-spin fillings), and the lowest 5 are listed
start                                  above lowest (eV an ion)  gap (eV)  moments (μB)
↑ z2 xz yz x2-y2 xy, ↓ z2 xz yz xy     0.0000                    0.62      Cu +0.47,+0.47 Br |m| 0.00 to 0.19
↑ z2 xz yz x2-y2 xy, ↓ xz yz x2-y2 xy  0.0000                    0.62      Cu +0.47,+0.47 Br |m| 0.00 to 0.19
↑ z2 xz yz x2-y2 xy, ↓ z2 xz x2-y2 xy  0.0000                    0.62      Cu +0.47,+0.47 Br |m| 0.00 to 0.19
↑ z2 xz yz x2-y2 xy, ↓ z2 yz x2-y2 xy  0.0000                    0.62      Cu +0.47,+0.47 Br |m| 0.00 to 0.19
↑ z2 xz yz x2-y2 xy, ↓ z2 xz yz x2-y2  0.1058                    0.00      Cu +0.48,-0.10

Our DFT code, U-ramping in r²SCAN+U, polymorph S6 (some columns)
ramp step   1: up U = 0.0000 eV  F+E_penalty+E_count = -76530.26722348 eV  (n_scf = 29, accepted)
ramp step   2: up U = 0.2500 eV  F+E_penalty+E_count = -76530.19625908 eV  (n_scf = 8, accepted)
ramp step   3: up U = 0.5000 eV  F+E_penalty+E_count = -76530.12550050 eV  (n_scf = 8, accepted)
ramp step   4: up U = 1.0000 eV  F+E_penalty+E_count = -76529.98457838 eV  (n_scf = 9, accepted)
ramp step   5: up U = 1.5000 eV  F+E_penalty+E_count = -76529.84441975 eV  (n_scf = 9, accepted)
ramp step   6: up U = 2.2500 eV  F+E_penalty+E_count = -76529.63555806 eV  (n_scf = 11, accepted)
ramp step   7: up U = 3.0000 eV  F+E_penalty+E_count = -76529.42830938 eV  (n_scf = 11, accepted)
ramp step   8: up U = 3.6100 eV  F+E_penalty+E_count = -76529.26093761 eV  (n_scf = 10, accepted)

The routes to the ground state at that U, polymorph S6. Each is named for its start, which the run is free to leave. The fillings tried have the nominal charge's count of electrons, or one within an electron of it. Where none of them beat the state that the search began with, an element's lowest filling is that state's
route                          E (eV)        gap (eV)  moments (μB)
lowest of all                  -76529.26094  0.62      Cu +0.47,+0.47 Br |m| 0.00 to 0.19
each element's lowest filling  -76529.26094  0.62      Cu +0.47,+0.47 Br |m| 0.00 to 0.19
Our code's search              -76529.26094  0.62      Cu +0.47,+0.47 Br |m| 0.00 to 0.19
U-ramping                      -76529.26094  0.62      Cu +0.47,+0.47 Br |m| 0.00 to 0.19

The state that goes on, after relaxation of the cell and atoms in r²SCAN+U+D4, polymorph S6
state      atoms  volume (Å³ an atom)  space group  E (eV)        gap (eV)  moments (μB)
filling 1  20     31.207               P-1          -76531.25049  0.621     Cu +0.47,+0.47 Br |m| 0.00 to 0.19

The primitive cell to which the supercells and wavevectors below refer, and its spins, polymorph S6
a =   4.2337   0.0023  -0.0059  (Å; length 4.234)
b =  -0.7293   6.1102   0.0095  (Å; length 6.154)
c =  -1.2192  -3.0692  24.1223  (Å; length 24.347)
element  fractional position   moment (μB)
Cu       0.8581 0.3571 1.0000  +0.47
Cu       0.3571 0.8553 0.9994  +0.47

Collinear spin orders in r²SCAN+U, polymorph S6: the lowest 14 of 50, each against parallel spins in its own supercell (rows of the matrix on the primitive cell)
supercell    spins     above parallel (meV a primitive cell)  gap (eV)
100/011/002  uudd      -31.348                                1.10
101/011/004  ududdudu  -28.744                                1.09
101/011/004  uuuudddd  -28.311                                1.08
101/011/004  uuuddddu  -25.603                                1.08
101/010/002  uudd      -25.508                                1.07
101/011/003  ududdu    -20.917                                1.00
100/011/003  uuuddd    -20.851                                1.00
101/010/003  uududd    -20.744                                0.99
102/011/004  uuuuuddd  -19.200                                0.92
101/011/003  uuuddu    -18.261                                0.93
101/010/003  uuuudd    -18.170                                0.94
100/011/004  uuuudddd  -17.810                                0.98
101/012/004  uududdud  -17.661                                0.99
101/011/004  uuududdu  -16.276                                0.79

The order that is called the lowest from here on, polymorph S6
uudd in 100/011/002

Heisenberg fit, E = −Σ J s·s′ over pairs of unit spins within 13.5 Å, polymorph S6: 50 orders, rms energy 17.796 meV, rms miss of an order that is left out 1.440 meV
pair   distance (Å)  pairs a cell  J (meV)  error (meV)
Cu–Cu  3.51–3.53     2             8.424    0.159
Cu–Cu  3.93–3.94     2             -0.063   0.157
Cu–Cu  4.23–4.23     2             0.478    0.167
Cu–Cu  6.15–6.15     2             -0.476   0.139
Cu–Cu  6.72–6.73     2             0.120    0.230
Cu–Cu  7.05–7.05     2             -10.941  0.130
Cu–Cu  7.37–7.38     2             0.054    0.229
Cu–Cu  7.87–7.87     2             -0.388   0.194
Cu–Cu  8.47–8.47     2             -0.040   0.102
Cu–Cu  9.21–9.23     2             -0.014   0.141
Cu–Cu  9.70–9.72     2             0.096    0.141
Cu–Cu  9.86–9.86     2             -0.018   0.186
Cu–Cu  10.56–10.58   2             -0.554   0.134
Cu–Cu  10.66–10.67   2             0.064    0.195
Cu–Cu  11.04–11.04   2             -0.058   0.182
Cu–Cu  11.37–11.37   2             -0.084   0.196
Cu–Cu  11.80–11.81   2             -0.058   0.158
Cu–Cu  12.31–12.31   2             0.061    0.099
Cu–Cu  12.53–12.53   2             0.048    0.186
Cu–Cu  12.70–12.70   2             0.042    0.135
Cu–Cu  13.19–13.21   2             0.039    0.173
Cu–Cu  13.44–13.44   2             0.055    0.176
Cu–Cu  13.48–13.48   2             0.009    0.183

Our DFT code, HSE06, polymorph S6, the lowest order, run in supercell 100/011/002
Crystal: 40 atoms, lattice volume = 1248.265 Å³
Magnetization: 0.0000 μB (170.0000 up, 170.0000 down)
Absolute magnetization: 4.1006 μB (∫|ρ↑−ρ↓|, with the PAW one-centre terms)
E sigma→0 (E₀):  -152766.125674 eV

Our DFT code, HSE06, polymorph S6, a rival (uu in 100/010/001), run in supercell 100/011/002
Crystal: 40 atoms, lattice volume = 1248.265 Å³
Magnetization: 4.0000 μB (172.0000 up, 168.0000 down)
Absolute magnetization: 4.4830 μB (∫|ρ↑−ρ↓|, with the PAW one-centre terms)
E sigma→0 (E₀):  -152766.097229 eV

That rival above the lowest order, polymorph S6. It is the closest among the orders that fit one supercell with the lowest, kept their moments before the hybrid and differ from it in the fitted pairs' alignments. The hybrid's difference is rounded to a hundredth of a meV
functional  meV a primitive cell
r²SCAN+U    31.348
HSE06       14.220
other orders that lie below that rival in r²SCAN+U and weren't run in HSE06: 28, the nearest within 2.604 meV of the lowest

Classical Monte Carlo on the fitted couplings, without anisotropy, polymorph S6. The order parameter m is the root of the spins' share in their strongest wavevector, and the other columns are the largest cell's. χ is from the net moment's mean square with nothing subtracted, so in a cell with a net moment it grows with the cell
T (K)  m, 384 spins  m, 864 spins  m, 3456 spins  C (k_B a spin)  χ (μB/T a spin)  net moment / saturation  wavevector
2      0.919         0.780         0.528          1.11            0.000231         0.001                    0.083 0.5 0.5
4.24   0.763         0.725         0.748          0.88            0.00026          0.002                    0.083 0.5 0.25
5.25   0.711         0.735         0.684          1.07            0.000223         0.002                    0.083 0.5 0.25
6.96   0.710         0.690         0.559          1.04            0.00025          0.003                    0.083 0.5 0
9.24   0.748         0.784         0.593          1.19            0.000232         0.003                    0.083 0.5 0
11.4   0.702         0.750         0.673          1.11            0.000226         0.004                    0.083 0.5 0.5
15.2   0.713         0.682         0.571          1.09            0.000229         0.004                    0.083 0.5 0
20     0.664         0.636         0.521          1.11            0.000245         0.005                    0.083 0.5 0.75
24.9   0.638         0.625         0.489          1.16            0.000237         0.005                    0.083 0.5 0.5
33     0.575         0.524         0.378          1.38            0.000275         0.007                    0.083 0.5 0.75
43.8   0.382         0.299         0.163          1.48            0.000294         0.008                    0.083 0.5 0.25
54.2   0.276         0.203         0.115          0.93            0.000326         0.009                    0.042 0.5 0
71.9   0.220         0.158         0.088          0.55            0.000317         0.011                    0 0.444 0.5
88.9   0.200         0.143         0.080          0.41            0.000327         0.012                    0.083 0.5 0.75

Peaks in that Monte Carlo, polymorph S6
spins  peak of m's variance (K)  maximum of smoothed C (K)  its height (k_B a spin)
384    8.54                      40.8                       1.65
864    24.14                     33                         1.48
3456   5.52                      38                         1.72
peak of m's variance for 8 sets of couplings drawn from the fit's errors, each cooled through half as many temperatures, 384 spins (K): 5.46, 14.15, 7.15, 7.1, 14.38, 6.87, 4.34, 4.0
their standard deviation (K): 4.09
m at the lowest temperature (2 K), from the smallest cell to the largest: 0.919, 0.780, 0.528
the largest cell's strongest wavevector at the 9 temperatures below the peak: 0.083 0.5 0.25 at 6; 0.083 0.5 0.5 at 1; 0.083 0.5 0.75 at 1; 0.083 0.5 0 at 1
its highest m there: 0.748
m stays large well above the peak of its variance, so that peak may lie below the temperature at which the order is lost

The lowest order after its own relaxation in r²SCAN+U+D4, polymorph S6. A supercell has its own k-mesh, so this energy doesn't compare with the primitive cell's
state         atoms  volume (Å³ an atom)  space group  E (eV)         gap (eV)  moments (μB)
lowest order  40     31.227               P-1          -153062.55845  1.101     Cu +0.46,+0.46,-0.46,-0.46 Br |m| 0.00 to 0.17


Our DFT code, the lowest of the runs with spin–orbit coupling, polymorph S6. Fully relativistic potentials give this energy a zero of its own.
  R²SCAN+U gives a shell that isn't half full too little orbital moment, in an f shell by several times, so its orbital and total
  moments here are unreliable
Magnetization: |M| = 0.0000 μB,  M = (-0.0000, -0.0000, -0.0000) μB
E sigma→0 (E₀):  -152821.415556 eV
--- Hubbard shell moments (per corrected site; Tr N in electrons; μ in μ_B) ---
  shell 0 (Cu): Tr N=9.5496  μ_S=(-0.0667, -0.3599, +0.1899)  μ_L=(+0.0005, -0.0071, +0.0031)  μ=(-0.0662, -0.3670, +0.1930)
  shell 1 (Cu): Tr N=9.5496  μ_S=(-0.0667, -0.3599, +0.1899)  μ_L=(+0.0005, -0.0071, +0.0031)  μ=(-0.0662, -0.3670, +0.1930)
  shell 2 (Cu): Tr N=9.5496  μ_S=(+0.0667, +0.3599, -0.1899)  μ_L=(-0.0005, +0.0071, -0.0031)  μ=(+0.0662, +0.3670, -0.1930)
  shell 3 (Cu): Tr N=9.5496  μ_S=(+0.0667, +0.3599, -0.1899)  μ_L=(-0.0005, +0.0071, -0.0031)  μ=(+0.0662, +0.3670, -0.1930)



Our DFT code, high-frequency dielectric tensor by linear response in HSE06, polymorph S6, and the hybrid's share of exact exchange
  3.608    0.315    0.226
  0.315    3.806   -0.052
  0.226   -0.052    3.370
3 / trace = 3 / 10.784 = 0.278
Our DFT code warned that the k-mesh looks too coarse for this response.

On the structure relaxed in r2SCAN+EpsX+D4, polymorph S6 (40 atoms, P-1, 30.883 Å³ an atom). The gaps are between the points of a coarse k-mesh, and so are upper limits
method and order                E (eV)         gap (eV)  net moment (μB)  moments (μB)
r2SCAN+EpsX+D4, lowest order    -153028.90306  3.246     0.0              Cu +0.63,+0.63,-0.63,-0.63 Br |m| 0.00 to 0.14
r2SCAN+EpsX+D4, parallel spins  -153028.88526  3.012     4.0              Cu +0.63,+0.63,+0.63,+0.63 Br |m| 0.00 to 0.14
HSE06+D4, lowest order          -152775.01863  1.869     0.0              Cu +0.56,+0.56,-0.56,-0.56 Br |m| 0.00 to 0.16

The lowest order's own cell after that relaxation, and its moments over 0.3 μB, polymorph S6
a =  -4.2428   0.0256  -0.0145  (Å; length 4.243)
b =  -1.5421  12.2203  -0.1696  (Å; length 12.318)
c =   1.8574  -2.6910 -23.8015  (Å; length 24.025)
element  fractional position   moment (μB)
Cu       0.1386 0.1800 0.0004  +0.63
Cu       0.6457 0.4290 0.0004  +0.63
Cu       0.1386 0.6800 0.0004  -0.63
Cu       0.6457 0.9290 0.0004  -0.63

Starting structure, polymorph S7, as r²SCAN+rVV10 relaxed it
atoms  volume (Å³ an atom)
20     30.326

Our DFT code, linear response in r²SCAN+U, polymorph S7, in a first state, with U in = Cu 4.0 eV, cell repeated 2×2×1
Crystal: 80 atoms, lattice volume = 2426.088 Å³
Cu (atom 2 and its equivalents): n₀ = 9.5408, χ₀ = -0.1301 eV⁻¹, χ = -0.0888 eV⁻¹, U = 3.575 eV
Cu (atom 3 and its equivalents): n₀ = 9.5460, χ₀ = -0.1305 eV⁻¹, χ = -0.0886 eV⁻¹, U = 3.629 eV

Our DFT code, linear response in r²SCAN+U, polymorph S7, in the lowest state of the search below, with U in = Cu 3.6 eV, cell repeated 2×2×1
Crystal: 80 atoms, lattice volume = 2426.088 Å³
Cu (atom 2 and its equivalents): n₀ = 9.5368, χ₀ = -0.1306 eV⁻¹, χ = -0.0893 eV⁻¹, U = 3.538 eV
Cu (atom 3 and its equivalents): n₀ = 9.5417, χ₀ = -0.1311 eV⁻¹, χ = -0.0891 eV⁻¹, U = 3.591 eV

U by element, polymorph S7. The U used comes from the state before the last search, as the mean over that element's sites, and the last column is how far it moves when recalculated in that search's lowest state
element  U used (eV)  from             change (eV)
Cu       3.6          linear response  -0.04

Occupation-matrix control in r²SCAN+U, polymorph S7, Cu with 9 electrons: 5 of 5 starts converged (the shell has 5 high-spin fillings), and the lowest 5 are listed
start                                  above lowest (eV an ion)  gap (eV)  moments (μB)
↑ z2 xz yz x2-y2 xy, ↓ z2 xz yz xy     0.0000                    0.61      Cu +0.48,+0.47 Br |m| 0.00 to 0.19
↑ z2 xz yz x2-y2 xy, ↓ z2 xz x2-y2 xy  0.0000                    0.61      Cu +0.48,+0.47 Br |m| 0.00 to 0.19
↑ z2 xz yz x2-y2 xy, ↓ z2 yz x2-y2 xy  0.0000                    0.61      Cu +0.48,+0.47 Br |m| 0.00 to 0.19
↑ z2 xz yz x2-y2 xy, ↓ xz yz x2-y2 xy  0.0926                    0.00      Cu +0.00,+0.48
↑ z2 xz yz x2-y2 xy, ↓ z2 xz yz x2-y2  0.2016                    0.00      Cu -0.00,+0.00

Our DFT code, U-ramping in r²SCAN+U, polymorph S7 (some columns)
ramp step   1: up U = 0.0000 eV  F+E_penalty+E_count = -76530.26552537 eV  (n_scf = 28, accepted)
ramp step   2: up U = 0.2500 eV  F+E_penalty+E_count = -76530.19455503 eV  (n_scf = 8, accepted)
ramp step   3: up U = 0.5000 eV  F+E_penalty+E_count = -76530.12378966 eV  (n_scf = 8, accepted)
ramp step   4: up U = 1.0000 eV  F+E_penalty+E_count = -76529.98285159 eV  (n_scf = 9, accepted)
ramp step   5: up U = 1.5000 eV  F+E_penalty+E_count = -76529.84267409 eV  (n_scf = 9, accepted)
ramp step   6: up U = 2.2500 eV  F+E_penalty+E_count = -76529.63377875 eV  (n_scf = 11, accepted)
ramp step   7: up U = 3.0000 eV  F+E_penalty+E_count = -76529.42648961 eV  (n_scf = 11, accepted)
ramp step   8: up U = 3.6000 eV  F+E_penalty+E_count = -76529.26181492 eV  (n_scf = 11, accepted)

The routes to the ground state at that U, polymorph S7. Each is named for its start, which the run is free to leave. The fillings tried have the nominal charge's count of electrons, or one within an electron of it. Where none of them beat the state that the search began with, an element's lowest filling is that state's
route                          E (eV)        gap (eV)  moments (μB)
lowest of all                  -76529.26181  0.606     Cu +0.48,+0.47 Br |m| 0.00 to 0.19
each element's lowest filling  -76529.26181  0.605     Cu +0.48,+0.47 Br |m| 0.00 to 0.19
Our code's search              -76529.07666  0.0       Cu -0.00,-0.48
U-ramping                      -76529.26181  0.606     Cu +0.48,+0.47 Br |m| 0.00 to 0.19

The state that goes on, after relaxation of the cell and atoms in r²SCAN+U+D4, polymorph S7
state      atoms  volume (Å³ an atom)  space group  E (eV)       gap (eV)  moments (μB)
filling 1  20     31.227               P-1          -76531.2516  0.616     Cu +0.48,+0.47 Br |m| 0.00 to 0.19

The primitive cell to which the supercells and wavevectors below refer, and its spins, polymorph S7
a =   4.2296  -0.0053  -0.0079  (Å; length 4.230)
b =   0.7295   6.1095  -0.0156  (Å; length 6.153)
c =   0.5348   0.0341  24.1642  (Å; length 24.170)
element  fractional position   moment (μB)
Cu       0.5013 0.9998 0.9998  +0.48
Cu       0.0010 0.4998 0.9999  +0.47

Collinear spin orders in r²SCAN+U, polymorph S7: the lowest 14 of 50, each against parallel spins in its own supercell (rows of the matrix on the primitive cell)
supercell    spins     above parallel (meV a primitive cell)  gap (eV)
101/013/004  uududdud  -29.415                                1.09
101/013/004  uuuudddd  -29.229                                1.09
102/011/004  uudduudd  -29.156                                1.10
101/010/002  uudd      -29.141                                1.09
100/011/002  uudd      -29.039                                1.09
101/013/004  uuuddddu  -28.961                                1.08
101/012/003  uududd    -21.396                                0.98
100/011/003  uuuddd    -21.298                                0.97
101/010/003  uuuddd    -21.205                                0.97
101/012/003  uuuudd    -20.766                                0.94
101/010/003  uuuudd    -20.695                                0.94
101/010/004  ddudduuu  -19.921                                0.99
101/013/004  uuuududd  -19.877                                0.83
102/011/004  uudduddu  -19.724                                1.01

The order that is called the lowest from here on, polymorph S7
uududdud in 101/013/004

Heisenberg fit, E = −Σ J s·s′ over pairs of unit spins within 13.5 Å, polymorph S7: 49 orders, rms energy 19.039 meV, rms miss of an order that is left out 1.212 meV
pair   distance (Å)  pairs a cell  J (meV)  error (meV)
Cu–Cu  3.52–3.52     2             8.645    0.138
Cu–Cu  3.93–3.93     2             -0.142   0.115
Cu–Cu  4.23–4.23     2             -0.003   0.116
Cu–Cu  6.15–6.15     2             -0.014   0.093
Cu–Cu  6.72–6.72     2             0.310    0.182
Cu–Cu  7.05–7.05     2             -11.213  0.094
Cu–Cu  7.37–7.37     2             -0.096   0.184
Cu–Cu  7.86–7.86     2             -0.153   0.151
Cu–Cu  8.46–8.46     2             -0.115   0.073
Cu–Cu  9.22–9.22     2             0.070    0.108
Cu–Cu  9.71–9.71     2             0.072    0.124
Cu–Cu  9.86–9.86     2             -0.047   0.172
Cu–Cu  10.57–10.57   2             -0.523   0.120
Cu–Cu  10.66–10.66   2             0.167    0.155
Cu–Cu  11.03–11.03   2             -0.117   0.168
Cu–Cu  11.35–11.36   2             -0.197   0.167
Cu–Cu  11.80–11.80   2             -0.104   0.135
Cu–Cu  12.31–12.31   2             -0.108   0.071
Cu–Cu  12.53–12.53   2             0.045    0.172
Cu–Cu  12.69–12.69   2             0.030    0.098
Cu–Cu  13.19–13.20   2             0.020    0.148
Cu–Cu  13.44–13.44   2             0.008    0.137
Cu–Cu  13.47–13.47   2             -0.025   0.169

Our DFT code, HSE06, polymorph S7, the lowest order, run in supercell 101/013/004
Crystal: 80 atoms, lattice volume = 2498.193 Å³
Magnetization: 0.0000 μB (340.0000 up, 340.0000 down)
Absolute magnetization: 8.1930 μB (∫|ρ↑−ρ↓|, with the PAW one-centre terms)
E sigma→0 (E₀):  -305532.222909 eV

Our DFT code, HSE06, polymorph S7, a rival (uuuudddd in 101/013/004), run in supercell 101/013/004
Crystal: 80 atoms, lattice volume = 2498.193 Å³
Magnetization: 0.0000 μB (340.0000 up, 340.0000 down)
Absolute magnetization: 8.1913 μB (∫|ρ↑−ρ↓|, with the PAW one-centre terms)
E sigma→0 (E₀):  -305532.222456 eV

That rival above the lowest order, polymorph S7. It is the closest among the orders that fit one supercell with the lowest, kept their moments before the hybrid and differ from it in the fitted pairs' alignments. The hybrid's difference is rounded to a hundredth of a meV
functional  meV a primitive cell
r²SCAN+U    0.187
HSE06       0.110

Classical Monte Carlo on the fitted couplings, without anisotropy, polymorph S7. The order parameter m is the root of the spins' share in their strongest wavevector, and the other columns are the largest cell's. χ is from the net moment's mean square with nothing subtracted, so in a cell with a net moment it grows with the cell
T (K)  m, 384 spins  m, 864 spins  m, 3456 spins  C (k_B a spin)  χ (μB/T a spin)  net moment / saturation  wavevector
4.9    0.700         0.687         0.660          1.31            0.000227         0.002                    0.125 0.556 0.25
6.06   0.805         0.701         0.526          1.06            0.000231         0.003                    0.125 0.556 0
8.04   0.707         0.774         0.599          0.96            0.000261         0.003                    0.125 0.556 0
10     0.696         0.656         0.618          1.14            0.000245         0.003                    0.125 0.556 0.25
13.2   0.720         0.645         0.583          1.07            0.000272         0.004                    0.125 0.556 0.5
17.5   0.688         0.582         0.539          0.97            0.000239         0.005                    0.125 0.556 0.5
21.6   0.566         0.449         0.413          1.26            0.000267         0.005                    0.125 0.556 0.25
28.7   0.413         0.281         0.300          1.54            0.000286         0.006                    0.125 0.556 0
38.1   0.296         0.210         0.130          1.12            0.000327         0.008                    0.125 0.556 0.25
50     0.247         0.172         0.098          0.82            0.000332         0.009                    0.125 0.556 0.75
62.5   0.220         0.156         0.087          0.74            0.000305         0.010                    0.208 0.667 0.75

Peaks in that Monte Carlo, polymorph S7
spins  peak of m's variance (K)  maximum of smoothed C (K)  its height (k_B a spin)
384    23.14                     26.8                       1.48
864    8.04                      21.6                       1.49
3456   16.3                      26.8                       1.62
peak of m's variance for 8 sets of couplings drawn from the fit's errors, each cooled through half as many temperatures, 384 spins (K): 6.98, 4.13, 17.38, 10.08, 21.52, 26.12, 13.27, 13.14
their standard deviation (K): 7.35
m at the lowest temperature (2 K), from the smallest cell to the largest: 0.730, 0.914, 0.648
the largest cell's strongest wavevector at the 25 temperatures below the peak: 0.125 0.556 0 at 9; 0.125 0.556 0.25 at 8; 0.125 0.556 0.5 at 5; 0.125 0.556 0.75 at 3
its highest m there: 0.660, too low to establish an order with one wavevector

The lowest order after its own relaxation in r²SCAN+U+D4, polymorph S7. A supercell has its own k-mesh, so this energy doesn't compare with the primitive cell's
state         atoms  volume (Å³ an atom)  space group  E (eV)         gap (eV)  moments (μB)
lowest order  80     31.296               P-1          -306125.11201  1.106     Cu +0.46,+0.46,-0.46,+0.46,-0.46,-0.46,+0.46,-0.46 Br |m| 0.00 to 0.17
